# Searches of neighbouring compositions: Na4Li4In5Cu5P6

DFT here is VASP in r²SCAN+rVV10. “The potential” is a learned interatomic potential.

NaLi2In2P3, as DFT relaxed it:
R-3m; a 4.179, b 4.179, c 32.301, α 90.0, β 90.0, γ 120.0
Na 3b 0.667 0.333 0.833
Li 6c 0.000 0.000 0.688
In 6c 0.000 0.000 0.920
P 6c 0.000 0.000 0.775
P 3a 0.000 0.000 0.000
Na has 6 P at 3.07 Å; Li has 4 P at 2.51–2.79 Å; In has 4 P at 2.58 Å.

The relaxation of NaLi2In2P3 on the coarser k-mesh, printed by the script:
step  energy/eV  volume/Å³  force/(eV/Å)  pressure/GPa  cycles
   1  -87.09912     161.58        0.0634         0.642      10
   2   -87.0972    164.831        0.0648        -0.247      13
   3  -87.10484    162.811        0.0082             0      10

VASP's OSZICAR for NaLi2In2P3, on the final 7×7×2 k-mesh:
       N       E                     dE             d eps       ncg     rms          rms(c)
DAV:   1    -0.871549199908E+02   -0.87155E+02   -0.19427E+00  4128   0.131E+01    0.330E+00
DAV:   2    -0.871405790375E+02    0.14341E-01   -0.25267E-01  5040   0.643E+00    0.208E+00
DAV:   3    -0.871398278210E+02    0.75122E-03   -0.91946E-02  4904   0.258E+00    0.915E-01
DAV:   4    -0.871403038938E+02   -0.47607E-03   -0.13349E-02  4856   0.121E+00    0.408E-01
DAV:   5    -0.871405418176E+02   -0.23792E-03   -0.19540E-03  5056   0.330E-01    0.947E-02
DAV:   6    -0.871404931146E+02    0.48703E-04   -0.21374E-04  4808   0.245E-01    0.675E-02
DAV:   7    -0.871404541927E+02    0.38922E-04   -0.62317E-05  3632   0.411E-02    0.136E-02
DAV:   8    -0.871404479003E+02    0.62924E-05   -0.79944E-06  2944   0.339E-02    0.178E-02
DAV:   9    -0.871404413652E+02    0.65351E-05   -0.71328E-06  2784   0.308E-02    0.328E-03
DAV:  10    -0.871404425487E+02   -0.11835E-05   -0.64437E-07  2048   0.206E-02
   1 F= -.87140443E+02 E0= -.87140443E+02  d E =-.620188E-16

Na3Li2In2CuP4, as DFT relaxed it:
Amm2; a 4.134, b 4.208, c 26.697, α 90.0, β 90.0, γ 90.0
Na 2b 0.500 0.000 0.174
Na 2a 0.000 0.000 0.480
Na 2a 0.000 0.500 0.246
Li 2b 0.500 0.500 0.337
Li 2b 0.500 0.500 0.079
In 2a 0.000 0.000 0.342
In 2a 0.000 0.000 0.079
Cu 2b 0.500 0.500 0.437
P 2b 0.500 0.000 0.022
P 2b 0.500 0.000 0.283
P 2a 0.000 0.500 0.399
P 2a 0.000 0.500 0.138
Na has 5 or 6 P at 2.88–3.16 Å; Li has 4 P at 2.56–2.64 Å; In has 4 P at 2.58–2.62 Å; Cu has 3 P at 2.27–2.30 Å.

The relaxation of Na3Li2In2CuP4 on the coarser k-mesh, printed by the script:
step   energy/eV  volume/Å³  force/(eV/Å)  pressure/GPa  cycles
   1  -114.91681    232.182        0.3034          0.04      16
   2  -114.90235    236.856        0.3038        -0.924      14
   3    -114.928    232.162        0.0229         0.051      14
   4  -114.92822     232.24        0.0061         0.045      17

VASP's OSZICAR for Na3Li2In2CuP4, on the final 6×6×2 k-mesh:
       N       E                     dE             d eps       ncg     rms          rms(c)
DAV:   1    -0.115157126109E+03   -0.11516E+03   -0.24880E+00  5912   0.219E+01    0.388E+00
DAV:   2    -0.115136217884E+03    0.20908E-01   -0.20620E+00  5696   0.240E+01    0.471E+00
DAV:   3    -0.115037922033E+03    0.98296E-01   -0.36141E-01  6128   0.900E+00    0.217E+00
DAV:   4    -0.115040211806E+03   -0.22898E-02   -0.14247E-01  5872   0.447E+00    0.151E+00
DAV:   5    -0.115042326331E+03   -0.21145E-02   -0.50192E-02  5432   0.412E+00    0.513E-01
DAV:   6    -0.115040414726E+03    0.19116E-02   -0.12484E-02  5376   0.196E+00    0.141E-01
DAV:   7    -0.115040689610E+03   -0.27488E-03   -0.44051E-03  6392   0.350E-01    0.121E-01
DAV:   8    -0.115040659208E+03    0.30403E-04   -0.17875E-04  4984   0.108E-01    0.100E-01
DAV:   9    -0.115040495571E+03    0.16364E-03   -0.22508E-05  4568   0.621E-02    0.248E-02
DAV:  10    -0.115040461022E+03    0.34549E-04   -0.13923E-05  3672   0.624E-02    0.663E-03
DAV:  11    -0.115040451752E+03    0.92694E-05   -0.26391E-06  2632   0.217E-02    0.383E-03
DAV:  12    -0.115040448725E+03    0.30276E-05   -0.81613E-07  2496   0.274E-02
   1 F= -.11504045E+03 E0= -.11504045E+03  d E =-.100063E-13

NaLiIn2CuP3, as DFT relaxed it:
P63mc; a 4.104, b 4.104, c 21.983, α 90.0, β 90.0, γ 120.0
Na 2b 0.667 0.333 0.664
Li 2b 0.333 0.667 0.300
In 2b 0.667 0.333 0.039
In 2b 0.333 0.667 0.881
Cu 2a 0.000 0.000 0.256
P 2b 0.333 0.667 0.422
P 2a 0.000 0.000 0.583
P 2b 0.667 0.333 0.261
Na has 6 P at 2.96–3.19 Å; Li has 4 P at 2.52–2.68 Å; In has 4 P at 2.53–2.64 Å; Cu has 3 P at 2.37 Å.

The relaxation of NaLiIn2CuP3 on the coarser k-mesh, printed by the script:
step   energy/eV  volume/Å³  force/(eV/Å)  pressure/GPa  cycles
   1  -184.99029    320.798        0.1469         0.154      17
   2  -184.97434    314.419        0.1458          1.19      20
   3  -184.99728    320.119        0.0162         0.115      13
   4  -184.99715    320.688        0.0045         -0.02      18

VASP's OSZICAR for NaLiIn2CuP3, on the final 7×7×1 k-mesh:
       N       E                     dE             d eps       ncg     rms          rms(c)
DAV:   1    -0.185229985802E+03   -0.18523E+03   -0.42763E+00  2512   0.210E+01    0.704E+00
DAV:   2    -0.185148629312E+03    0.81356E-01   -0.26275E+00  2384   0.259E+01    0.444E+00
DAV:   3    -0.185074739978E+03    0.73889E-01   -0.59746E-01  2440   0.115E+01    0.237E+00
DAV:   4    -0.185089586393E+03   -0.14846E-01   -0.14966E-01  2584   0.441E+00    0.708E-01
DAV:   5    -0.185090432508E+03   -0.84611E-03   -0.40359E-02  2568   0.283E+00    0.497E-01
DAV:   6    -0.185090750367E+03   -0.31786E-03   -0.91043E-03  2688   0.839E-01    0.182E-01
DAV:   7    -0.185090744837E+03    0.55301E-05   -0.18558E-03  2544   0.496E-01    0.657E-02
DAV:   8    -0.185090763056E+03   -0.18218E-04   -0.27613E-04  2056   0.189E-01    0.553E-02
DAV:   9    -0.185090716911E+03    0.46145E-04   -0.71425E-05  2096   0.106E-01    0.187E-02
DAV:  10    -0.185090763390E+03   -0.46479E-04   -0.67389E-06  1264   0.522E-02    0.411E-02
DAV:  11    -0.185090710558E+03    0.52832E-04   -0.31508E-06  1128   0.613E-02    0.330E-02
DAV:  12    -0.185090741635E+03   -0.31077E-04   -0.17840E-06  1128   0.431E-02    0.864E-03
DAV:  13    -0.185090741924E+03   -0.28855E-06   -0.17513E-06  1128   0.300E-02
   1 F= -.18509074E+03 E0= -.18509074E+03  d E =-.616774E-13

The lowest states of the two searches for Na2Li3In2CuP4, in the potential:
group  atoms  Å³/atom  meV/atom
Pm        24    18.90       0.0
Cm        24    18.89       0.1
Pm        24    18.90       0.2
Pm        24    18.99       1.8
Pm        12    18.91       2.6
Pm        12    18.97       2.6
P1        24    18.99       3.2
Cm        12    18.98       5.2
Cm        12    18.98       5.2
Cm        12    19.33      21.1
Cm        12    19.29      23.2
P1        24    19.03      23.4

The lowest of them:
Pm; a 9.056, b 4.129, c 12.208, α 90.0, β 96.6, γ 90.0
Na 1b 0.984 0.500 0.554
Na 1a 0.727 0.000 0.296
Na 1b 0.460 0.500 0.040
Na 1a 0.218 0.000 0.797
Li 1b 0.200 0.500 0.178
Li 1a 0.951 0.000 0.932
Li 1b 0.706 0.500 0.682
Li 1a 0.715 0.000 0.551
Li 1a 0.455 0.000 0.428
Li 1b 0.460 0.500 0.296
In 1b 0.885 0.500 0.090
In 1a 0.638 0.000 0.840
In 1b 0.391 0.500 0.587
In 1a 0.137 0.000 0.337
Cu 1a 0.199 0.000 0.051
Cu 1b 0.955 0.500 0.808
P 1a 0.223 0.000 0.546
P 1a 0.358 0.000 0.218
P 1b 0.969 0.500 0.299
P 1b 0.113 0.500 0.974
P 1a 0.717 0.000 0.049
P 1a 0.869 0.000 0.729
P 1b 0.471 0.500 0.796
P 1b 0.616 0.500 0.473
Na has 6 P at 2.99–3.37 Å; Li has 3 or 4 P at 2.40–2.70 Å; In has 4 P at 2.57–2.63 Å; Cu has 3 P at 2.35–2.37 Å.

The lowest states of the two searches for Na3Li2In2CuP4, in the potential:
group  atoms  Å³/atom  meV/atom
Amm2      12    19.35       0.0
Pm        12    19.37      11.8
Pm        24    19.41      21.7
Cm        24    19.57      22.1
P1        24    19.47      23.4
Pm        24    19.46      23.5
P1        24    19.41      25.4
Pm        12    19.18      29.9
Cm        24    19.12      38.6
Cm        24    19.14      39.1
Cm        24    19.15      39.6
Pm        24    19.11      39.7

The lowest of them:
Amm2; a 4.132, b 4.191, c 26.816, α 90.0, β 90.0, γ 90.0
Na 2b 0.500 0.000 0.826
Na 2a 0.000 0.000 0.520
Na 2a 0.000 0.500 0.755
Li 2b 0.500 0.500 0.663
Li 2b 0.500 0.500 0.920
In 2a 0.000 0.000 0.659
In 2a 0.000 0.000 0.920
Cu 2b 0.500 0.500 0.563
P 2b 0.500 0.000 0.977
P 2b 0.500 0.000 0.717
P 2a 0.000 0.500 0.602
P 2a 0.000 0.500 0.862
Na has 5 or 6 P at 2.89–3.16 Å; Li has 4 P at 2.55–2.63 Å; In has 4 P at 2.57–2.61 Å; Cu has 3 P at 2.30–2.32 Å.

The lowest states of the two searches for Na3Li3In2P4, in the potential:
group  atoms  Å³/atom  meV/atom
Pm        12    19.83       0.0
Pm        12    19.84       3.8
Pm        24    19.00       7.1
Pm        24    18.99       8.0
P21       24    19.77       8.2
Pm        12    19.01       8.7
Pm        12    19.01       8.7
Pmc21     24    19.00       9.3
P21/m     24    19.86      10.2
Cm        12    19.87      11.2
Cm        12    19.88      11.2
P1        24    18.98      13.5

The lowest of them:
Pm; a 4.197, b 4.163, c 13.692, α 90.0, β 95.8, γ 90.0
Na 1a 0.491 0.000 0.320
Na 1b 0.137 0.500 0.697
Na 1b 0.946 0.500 0.179
Li 1a 0.716 0.000 0.798
Li 1a 0.890 0.000 0.000
Li 1a 0.054 0.000 0.506
In 1b 0.383 0.500 0.992
In 1b 0.555 0.500 0.506
P 1a 0.590 0.000 0.619
P 1a 0.424 0.000 0.108
P 1b 0.848 0.500 0.883
P 1b 0.017 0.500 0.393
Na has 5 P at 2.88–3.20 Å; Li has 3 or 4 P at 2.42–2.62 Å; In has 4 P at 2.57–2.61 Å.

The lowest of them:
Pmmn (origin choice 1); a 4.164, b 4.200, c 25.018, α 90.0, β 90.0, γ 90.0
Na 2a 0.500 0.500 0.962
Li 2b 0.500 0.000 0.254
Li 2b 0.000 0.500 0.265
Li 2b 0.000 0.500 0.380
Li 2b 0.000 0.500 0.495
Li 2b 0.500 0.000 0.138
In 2b 0.000 0.500 0.140
In 2b 0.500 0.000 0.380
P 2a 0.500 0.500 0.560
P 2a 0.500 0.500 0.319
P 2a 0.000 0.000 0.200
P 2a 0.500 0.500 0.077
Na has 5 P at 2.89–3.11 Å; Li has 4 P at 2.49–2.66 Å; In has 4 P at 2.58–2.60 Å.

The lowest states of the two searches for NaLi3InCu2P3, in the potential:
group  atoms  Å³/atom  meV/atom
Cm        20    16.37       0.0
Cm        20    16.39       4.7
Pm        20    15.54       5.0
Pm        20    15.78       7.2
Cm        20    16.26       8.4
Pm        20    15.59      10.0
Cm        20    16.56      10.7
Cm        20    16.48      10.9
Pm        20    15.68      11.5
Cm        20    16.51      11.8
Pm        20    15.88      13.3
Pm        20    15.63      14.1

The lowest of them:
Cm; a 24.730, b 4.068, c 6.513, α 90.0, β 92.3, γ 90.0
Na 2a 0.464 0.000 0.796
Na 2a 0.126 0.000 0.333
Li 2a 0.375 0.500 0.927
Li 2a 0.336 0.000 0.661
Li 2a 0.085 0.500 0.947
Li 2a 0.495 0.500 0.433
Li 2a 0.264 0.500 0.837
Li 2a 0.317 0.500 0.289
In 2a 0.410 0.000 0.312
In 2a 0.168 0.000 0.831
Cu 2a 0.055 0.500 0.550
Cu 2a 0.025 0.000 0.051
Cu 2a 0.218 0.500 0.416
Cu 2a 0.247 0.000 0.195
P 2a 0.398 0.500 0.562
P 2a 0.012 0.500 0.216
P 2a 0.065 0.000 0.724
P 2a 0.182 0.500 0.080
P 2a 0.240 0.000 0.562
P 2a 0.332 0.000 0.044
Na has 5 or 6 P at 2.93–3.54 Å; Li has 3 to 5 P at 2.43–2.94 Å; In has 4 P at 2.54–2.63 Å; Cu has 3 or 4 P at 2.30–2.67 Å.

The lowest states of the two searches for NaLiIn2CuP3, in the potential:
group  atoms  Å³/atom  meV/atom
P63mc     16    20.05       0.0
R3m        8    20.04       1.0
R3m       16    20.05       1.0
R3m       16    20.19       5.8
P3m1      16    20.18       5.8
P1        32    20.01       7.1
R3m        8    20.30      10.8
R3m        8    20.31      10.8
R3m       16    20.24      11.2
P63mc     16    20.31      11.6
P1        16    19.94      13.6
P3m1      16    20.08      14.2

The lowest of them:
P63mc; a 4.106, b 4.106, c 21.968, α 90.0, β 90.0, γ 120.0
Na 2b 0.667 0.333 0.664
Li 2b 0.333 0.667 0.300
In 2b 0.667 0.333 0.039
In 2b 0.333 0.667 0.881
Cu 2a 0.000 0.000 0.256
P 2b 0.333 0.667 0.422
P 2a 0.000 0.000 0.582
P 2b 0.667 0.333 0.262
Na has 6 P at 2.98–3.21 Å; Li has 4 P at 2.51–2.67 Å; In has 4 P at 2.53–2.62 Å; Cu has 3 P at 2.37 Å.

The lowest states of the two searches for NaLi2In2P3, in the potential:
group    atoms  Å³/atom  meV/atom
R-3m         8    20.20       0.0
R-3m        16    20.20       0.0
P1          32    20.37       8.1
R3m          8    20.18      11.8
Cm          16    20.53      15.4
P63/mmc     16    20.56      17.3
Cmc21       16    20.70      17.3
Cm          16    20.69      17.3
P1          16    20.58      17.3
Pm          16    20.42      17.9
P3m1         8    21.39      25.2
P1          32    21.18      25.9

The lowest of them:
R-3m; a 4.159, b 4.159, c 32.364, α 90.0, β 90.0, γ 120.0
Na 3b 0.667 0.333 0.833
Li 6c 0.000 0.000 0.687
In 6c 0.000 0.000 0.920
P 6c 0.000 0.000 0.774
P 3a 0.000 0.000 0.000
Na has 6 P at 3.07 Å; Li has 4 P at 2.49–2.81 Å; In has 4 P at 2.57 Å.

The lowest states of the two searches for Na2LiIn2P3, in the potential:
group  atoms  Å³/atom  meV/atom
C2/m      16    21.23       0.0
C2/m      16    21.23       0.0
Pm        32    21.49       3.6
Cm        16    21.66       5.3
Cm        16    21.65       5.3
Cmc21     16    21.30       6.5
P1        16    21.33       7.0
P1        16    21.33       7.0
P1        16    21.39       7.0
P1        16    21.39       7.0
P1        32    21.14       8.9
Cm        16    20.87       9.4

The lowest of them:
C2; a 7.360, b 12.495, c 7.391, α 90.0, β 92.0, γ 90.0
Na 2a 0.500 0.500 0.000
Na 2a 0.500 0.802 0.000
Na 2a 0.500 0.198 0.000
Na 2b 0.500 0.000 0.500
Li 4c 0.662 0.000 0.844
In 4c 0.172 0.842 0.648
In 4c 0.828 0.158 0.352
P 4c 0.177 0.842 0.289
P 4c 0.321 0.000 0.813
P 4c 0.177 0.158 0.289
Na has 2 or 6 P at 2.70–3.29 Å; Li has 4 P at 2.51–2.53 Å; In has 4 P at 2.55–2.65 Å.

The lowest states of the two searches for NaLiIn2P2, in the potential:
group  atoms  Å³/atom  meV/atom
P1        24    21.38       0.0
R3m        6    22.57       0.7
R3m        6    22.58       0.7
Cm        18    21.47       3.3
R3m        6    21.45      13.1
R3m        6    21.45      13.1
P3m1       6    22.81      13.6
P3m1       6    22.81      13.6
Cm        24    22.53      17.2
P1        24    21.23      24.3
Pm        12    21.94      25.6
R3m        6    23.24      28.4

The lowest of them:
P1; a 7.062, b 8.158, c 9.218, α 77.1, β 82.6, γ 90.0
Na 0.138 0.184 0.311
Na 0.661 0.467 0.319
Na 0.658 0.895 0.320
Na 0.086 0.684 0.320
Li 0.278 0.892 0.466
Li 0.284 0.403 0.454
Li 0.773 0.144 0.466
Li 0.883 0.801 0.846
In 0.029 0.023 0.017
In 0.079 0.104 0.701
In 0.501 0.759 0.016
In 0.554 0.835 0.700
In 0.026 0.493 0.017
In 0.078 0.571 0.699
In 0.520 0.256 0.025
In 0.577 0.339 0.709
P 0.332 0.973 0.149
P 0.928 0.871 0.572
P 0.837 0.735 0.110
P 0.430 0.618 0.561
P 0.332 0.477 0.147
P 0.928 0.373 0.556
P 0.827 0.223 0.151
P 0.429 0.126 0.559
Na has 5 or 6 P at 2.75–3.30 Å; Li has 2 or 4 P at 2.35–2.83 Å; In has 3 P at 2.56–2.74 Å.

The lowest states of the two searches for NaLiIn2Cu2P2, in the potential:
group  atoms  Å³/atom  meV/atom
Pmm2      24    17.70       0.0
P21/m     16    17.70       0.3
Pm        24    17.70       0.6
P21/m     16    17.71       0.8
Pm        24    17.71       1.0
Cmm2      24    17.72       1.4
P1        24    17.71       1.4
P21/m     16    18.25       5.7
P21/m     16    18.25       5.7
Pm        24    17.69      11.9
Pm        24    18.13      13.0
Pm        24    18.14      15.9

The lowest of them:
Pmm2; a 3.955, b 11.863, c 9.052, α 90.0, β 90.0, γ 90.0
Na 2g 0.000 0.669 0.733
Na 1d 0.500 0.500 0.271
Li 2h 0.500 0.834 0.292
Li 1a 0.000 0.000 0.711
In 2h 0.500 0.839 0.938
In 2g 0.000 0.326 0.070
In 1d 0.500 0.500 0.935
In 1a 0.000 0.000 0.066
Cu 1c 0.500 0.000 0.498
Cu 1b 0.000 0.500 0.500
Cu 2h 0.500 0.328 0.501
Cu 2g 0.000 0.838 0.501
P 2g 0.000 0.672 0.354
P 2h 0.500 0.839 0.653
P 1a 0.000 0.000 0.347
P 1d 0.500 0.500 0.646
Na has 5 P at 2.92–3.43 Å; Li has 5 P at 2.80–3.29 Å; In has 1 P at 2.54–2.61 Å; Cu has 4 P at 2.37–2.43 Å.
